# Tests for magnetic moments: Sr3Y13Al4

Sr3Y13Al4 is treated as an alloy, with no charges.

Our DFT code, spin-polarised r²SCAN, polymorph F2 (state F2-1), seeded moments: parallel (some lines and columns)
Crystal: 20 atoms, lattice volume = 634.578 Å³
Starting moments: Σ|m| = 20 μB on 20 of 20 sites
SCF iter   1: F=-62927.031342 eV  dr2=8.51e1  M=5.144 μB ∫|m|=5.145 μB
SCF iter   2: F=-62950.531609 eV  dr2=5.97e1  M=4.540 μB ∫|m|=4.541 μB
SCF iter  12: F=-63006.251725 eV  dr2=1.93e-3  M=0.888 μB ∫|m|=5.119 μB
SCF iter  23: F=-63006.270014 eV  dr2=2.67e-7  M=0.444 μB ∫|m|=5.925 μB
SCF converged after 23 iterations
Magnetization: 0.4442 μB (92.7221 up, 92.2779 down)
Absolute magnetization: 5.9330 μB (∫|ρ↑−ρ↓|, with the PAW one-centre terms)
E sigma→0 (E₀):  -63006.236032 eV

Our DFT code, spin-polarised r²SCAN, polymorph S14, seeded moments: parallel (some lines and columns)
Crystal: 20 atoms, lattice volume = 644.429 Å³
Starting moments: Σ|m| = 20 μB on 20 of 20 sites
SCF iter   1: F=-62833.367308 eV  dr2=1.80e2  M=5.448 μB ∫|m|=5.451 μB
SCF iter   2: F=-62905.117498 eV  dr2=1.05e2  M=4.961 μB ∫|m|=4.966 μB
SCF iter  12: F=-63006.258102 eV  dr2=2.85e-3  M=2.737 μB ∫|m|=7.774 μB
SCF iter  23: F=-63006.269995 eV  dr2=2.71e-7  M=2.777 μB ∫|m|=8.177 μB
SCF converged after 23 iterations
Magnetization: 2.7773 μB (93.8887 up, 91.1113 down)
Absolute magnetization: 8.1817 μB (∫|ρ↑−ρ↓|, with the PAW one-centre terms)
E sigma→0 (E₀):  -63006.238883 eV

Our DFT code, spin-polarised r²SCAN, polymorph F3 (state F3-1), seeded moments: parallel (some lines and columns)
Crystal: 20 atoms, lattice volume = 634.498 Å³
Starting moments: Σ|m| = 20 μB on 20 of 20 sites
SCF iter   1: F=-62916.037016 eV  dr2=9.61e1  M=5.064 μB ∫|m|=5.065 μB
SCF iter   2: F=-62945.701838 eV  dr2=6.45e1  M=4.490 μB ∫|m|=4.491 μB
SCF iter  12: F=-63006.240657 eV  dr2=7.28e-4  M=1.793 μB ∫|m|=5.638 μB
SCF iter  22: F=-63006.250401 eV  dr2=7.84e-8  M=1.280 μB ∫|m|=6.422 μB
SCF converged after 22 iterations
Magnetization: 1.2800 μB (93.1400 up, 91.8600 down)
Absolute magnetization: 6.4285 μB (∫|ρ↑−ρ↓|, with the PAW one-centre terms)
E sigma→0 (E₀):  -63006.212941 eV

Our DFT code, spin-polarised r²SCAN, polymorph S11, seeded moments: parallel (some lines and columns)
Crystal: 40 atoms, lattice volume = 1284.372 Å³
Starting moments: Σ|m| = 40 μB on 40 of 40 sites
SCF iter   1: F=-125726.504526 eV  dr2=2.99e2  M=11.149 μB ∫|m|=11.153 μB
SCF iter   2: F=-125840.800242 eV  dr2=1.80e2  M=10.090 μB ∫|m|=10.102 μB
SCF iter  17: F=-126012.393950 eV  dr2=3.65e-3  M=3.348 μB ∫|m|=14.008 μB
SCF iter  32: F=-126012.398802 eV  dr2=1.22e-8  M=3.623 μB ∫|m|=14.071 μB
SCF converged after 32 iterations
Magnetization: 3.6230 μB (186.8115 up, 183.1885 down)
Absolute magnetization: 14.0838 μB (∫|ρ↑−ρ↓|, with the PAW one-centre terms)
E sigma→0 (E₀):  -126012.326731 eV

Our DFT code, spin-polarised r²SCAN, polymorph S11, seeded moments: opposed 1 (some lines and columns)
Crystal: 40 atoms, lattice volume = 1284.372 Å³
Starting moments: Σ|m| = 40 μB on 40 of 40 sites
SCF iter   1: F=-125719.569974 eV  dr2=3.06e2  M=0.256 μB ∫|m|=8.479 μB
SCF iter   2: F=-125830.790802 eV  dr2=1.90e2  M=0.665 μB ∫|m|=7.956 μB
SCF iter  16: F=-126012.206548 eV  dr2=1.44e-1  M=2.428 μB ∫|m|=13.129 μB
SCF iter  31: F=-126012.378093 eV  dr2=2.88e-7  M=2.453 μB ∫|m|=13.486 μB
SCF converged after 31 iterations
Magnetization: 2.4526 μB (186.2263 up, 183.7737 down)
Absolute magnetization: 13.4985 μB (∫|ρ↑−ρ↓|, with the PAW one-centre terms)
E sigma→0 (E₀):  -126012.313924 eV

Our DFT code, spin-polarised r²SCAN, polymorph S11, seeded moments: opposed 2 (some lines and columns)
Crystal: 40 atoms, lattice volume = 1284.372 Å³
Starting moments: Σ|m| = 40 μB on 40 of 40 sites
SCF iter   1: F=-125720.544282 eV  dr2=3.05e2  M=-0.478 μB ∫|m|=8.762 μB
SCF iter   2: F=-125831.133337 eV  dr2=1.90e2  M=-0.112 μB ∫|m|=8.119 μB
SCF iter  29: F=-126012.401334 eV  dr2=5.56e-4  M=-0.647 μB ∫|m|=13.800 μB
SCF iter  56: F=-126012.405336 eV  dr2=1.84e-8  M=-0.073 μB ∫|m|=14.290 μB
SCF converged after 56 iterations
Magnetization: -0.0727 μB (184.9636 up, 185.0364 down)
Absolute magnetization: 14.3066 μB (∫|ρ↑−ρ↓|, with the PAW one-centre terms)
E sigma→0 (E₀):  -126012.331145 eV

Our DFT code, spin-polarised r²SCAN, polymorph S6, seeded moments: parallel (some lines and columns)
Crystal: 40 atoms, lattice volume = 1290.480 Å³
Starting moments: Σ|m| = 40 μB on 40 of 40 sites
SCF iter   1: F=-125607.036935 eV  dr2=4.21e2  M=9.741 μB ∫|m|=9.743 μB
SCF iter   2: F=-125775.890051 eV  dr2=2.47e2  M=8.526 μB ∫|m|=8.537 μB
SCF iter  14: F=-126012.417337 eV  dr2=5.12e-5  M=4.731 μB ∫|m|=11.411 μB
SCF iter  27: F=-126012.418248 eV  dr2=2.46e-7  M=4.603 μB ∫|m|=11.536 μB
SCF converged after 27 iterations
Magnetization: 4.6026 μB (187.3013 up, 182.6987 down)
Absolute magnetization: 11.5457 μB (∫|ρ↑−ρ↓|, with the PAW one-centre terms)
E sigma→0 (E₀):  -126012.343642 eV
